# Local structure and the atoms' vibrations: Cs5K5Rb6Tl5Au6Cl18F9, polymorph S7

The nominal charges in Cs5K5Rb6Tl5Au6Cl18F9 are Cs +1, K +1, Rb +1, Tl +1, Au +1, Cl -1 and F -1.

Local structure and the atoms' vibrations of polymorph S7: near contacts, from the learned potential's harmonic phonons
| Pair | Contacts in the primitive cell | Mean length (Å) | Static variance (Å²) | Thermal σ² at 20 K (Å²) | At 300 K | Range of lengths (Å) | Range of σ² at 300 K |
| --- | --- | --- | --- | --- | --- | --- | --- |
| K–F | 11 | 2.562 | 0.0019 | 0.0064 | 0.0160 | 2.497 to 2.641 | 0.0114 to 0.0293 |
| Rb–F from 2.60 Å | 9 | 2.696 | 0.0036 | 0.0061 | 0.0179 | 2.605 to 2.770 | 0.0120 to 0.0259 |
| Rb–F from 3.15 Å | 1 | 3.146 | 0.0000 | 0.0168 | 0.1194 | 3.146 to 3.146 | 0.1194 to 0.1194 |
| Cs–F from 2.77 Å | 8 | 2.908 | 0.0125 | 0.0068 | 0.0263 | 2.770 to 3.107 | 0.0139 to 0.0515 |
| Cs–F from 3.42 Å | 1 | 3.423 | 0.0000 | 0.0204 | 0.1972 | 3.423 to 3.423 | 0.1972 to 0.1972 |
| Tl–F from 2.28 Å | 7 | 2.342 | 0.0013 | 0.0038 | 0.0079 | 2.280 to 2.395 | 0.0057 to 0.0101 |
| Tl–F from 2.65 Å | 1 | 2.646 | 0.0000 | 0.0076 | 0.0317 | 2.646 to 2.646 | 0.0317 to 0.0317 |
| Tl–F from 2.86 Å | 1 | 2.860 | 0.0000 | 0.0128 | 0.0793 | 2.860 to 2.860 | 0.0793 to 0.0793 |
| K–Cl | 20 | 3.237 | 0.0369 | 0.0087 | 0.0477 | 2.977 to 3.785 | 0.0159 to 0.2195 |
| Rb–Cl from 3.12 Å | 28 | 3.372 | 0.0375 | 0.0077 | 0.0488 | 3.124 to 3.929 | 0.0166 to 0.2984 |
| Rb–Cl from 4.13 Å | 2 | 4.162 | 0.0009 | 0.0116 | 0.1120 | 4.133 to 4.192 | 0.0782 to 0.1458 |
| Cs–Cl from 3.35 Å | 26 | 3.530 | 0.0113 | 0.0065 | 0.0368 | 3.349 to 3.721 | 0.0200 to 0.0638 |
| Cs–Cl from 3.96 Å | 1 | 3.961 | 0.0000 | 0.0112 | 0.0946 | 3.961 to 3.961 | 0.0946 to 0.0946 |
| Au–Cl | 12 | 2.275 | 0.0001 | 0.0017 | 0.0026 | 2.261 to 2.285 | 0.0024 to 0.0027 |

The atoms' vibrations in S7, where β is the reduced partition function ratio for a nominal isotope one unit heavier than the element's mean mass
| Element | Kinetic energy at 300 K (meV) | Mean force constant (N/m) | 1000 ln β per mass unit at 300 K | At 600 K |
| --- | --- | --- | --- | --- |
| F | 41.88 | 48 | 6.00 | 1.52 |
| Cl | 41.10 | 67 | 2.47 | 0.63 |
| K | 40.17 | 44 | 1.34 | 0.34 |
| Rb | 39.32 | 37 | 0.24 | 0.06 |
| Cs | 39.09 | 33 | 0.09 | 0.02 |
| Au | 39.69 | 147 | 0.18 | 0.05 |
| Tl | 39.13 | 57 | 0.07 | 0.02 |

Limits and warnings
The motion is harmonic, so the peaks are symmetric. These values have no error bar of their own.
In S7 46% of the rms force at 300 K isn't harmonic, so its values at that temperature and above are rough.
No separate long-range electric term is added to the phonons, so the splitting of longitudinal from transverse optical modes is missing at Γ and rough near it.
The Rb–Cl shell has no clear end, as the next distance after 4.192 Å is 4.425 Å.

Wall time and hardware
The phonons, the pair distributions and the neutron spectra together, in the learned potential, for S7 (54 atoms in the cell): 59 s on one H100 and 20 CPU cores, both shared with up to five other calculations.
